# Optical properties: MgCu2Se3O8, polymorph S4

The nominal charges in MgCu2Se3O8 are Mg +2, Cu +1, Se +4 and O -2.

Optical properties of MgCu2Se3O8 in polymorph S4
Structure: S4 (P1), 56 atoms
Method: independent electrons in r²SCAN+rVV10, shifted by 1.22 eV to HSE06's gap
Left out: excitons, local fields (not in the ±; a field response has them), transitions that need a phonon, spin–orbit coupling in the spectrum, bands over 23 eV up


VASP, static dielectric tensor before the shift
     E(ev)        X           Y           Z          XY          YZ          ZX
    0.000000    4.146839    4.417641    4.763049   -0.063409    0.009513   -0.027112

VASP, HSE06's levels at the band edges (eV)
 k-point     8 :       0.3333    0.5000    0.5000
  band No.  band energies     occupation
    179       2.8440      2.00000
    180       3.0509      2.00000
    181       6.2042      0.00000
    182       6.3407      0.00000
 k-point     1 :       0.0000    0.0000    0.0000
  band No.  band energies     occupation
    179       2.8961      2.00000
    180       3.0094      2.00000
    181       6.0508      0.00000
    182       6.3114      0.00000

Direct transitions in r²SCAN+rVV10, with oscillator strengths f along x, y, z
lowest: 1.811 eV at Γ, (Cu d 83% and O p 10%) → (Se p 47% and O p 35%), f = 0.0042, 0.0000, 0.0003
no single one among the 20 lowest at each point (from at most the 11 highest filled bands to at most the 7 lowest empty ones) has f ≥ 0.05

First and highest prominent peaks of the mean ε₂ below 13 eV
7.80 eV: 4.56, O p → Se p 22% and O p → O p 22%
12.48 eV: 3.09, O p → O p 20% and O p → Se p 17%

Colour of daylight after 10 µm (CIELAB)
after the shift: L* 100, a* 0, b* 0
with no shift: L* 13, a* 42, b* 23

Values (± is the change between k-meshes, and at least the last digit; the spectrum's two meshes share their count along a₃)
Gap in r²SCAN+rVV10 (eV): 1.78
Gap in HSE06 (eV): 3.00 ± 0.01
Least direct gap after the shift (eV): 3.03 ± 0.01
Gap in HSE06 with r²SCAN's spin–orbit change (eV): 2.99 ± 0.01
Mean electronic permittivity after the shift: 3.91 ± 0.01
Most that the missing bands could add to it, by the sum rule: 0.63
Mean permittivity with no shift: 4.44
Mean index at 589 nm: 2.045 ± 0.001
Birefringence at 589 nm without local fields: 0.142 ± 0.001
Abbe number: 18 ± 1
Energy at which absorption first reaches 1 per µm (eV): 3.22 ± 0.08
Absorption 0.5 eV above the least direct gap (1/µm): 2.8 ± 0.1
Exciton's radius in the hydrogen model (Å): 0.9 (under the model's least radius, 8; binding: no value)
Ideal solar efficiency of a 500 nm film (%): 2.5 ± 0.1
Solar limit of a perfect absorber with the same gap (%): 4.6 ± 0.1



Wall time and hardware
Rough PBE steps, only to start the orbitals (for the spectrum), in VASP at 600 eV, 56 atoms of S4 (P1), 8 k-points, 232 bands: 319 s on 16 CPU cores (AMD EPYC)
r²SCAN+rVV10, self-consistent (for the spectrum), in VASP at 600 eV, 56 atoms of S4 (P1), 8 k-points, 232 bands: 469 s on 16 CPU cores (AMD EPYC)
r²SCAN+rVV10, dielectric function at the held density (for the spectrum), in VASP at 600 eV, 56 atoms of S4 (P1), 8 k-points, 400 bands: 435 s on 16 CPU cores (AMD EPYC)
r²SCAN+rVV10, dielectric function at the held density (for the spectrum), in VASP at 600 eV, 56 atoms of S4 (P1), 14 k-points, 400 bands: 756 s on 16 CPU cores (AMD EPYC)
r²SCAN+rVV10, dipoles at single k-points at the held density (for the spectrum), in VASP at 600 eV, 56 atoms of S4 (P1), 2 k-points, 240 bands: 160 s on 16 CPU cores (AMD EPYC)
Rough PBE steps, only to start the orbitals (for HSE06's gap), in VASP at 500 eV, 56 atoms of S4 (P1), 8 k-points, 232 bands: 233 s on 16 CPU cores (AMD EPYC)
r²SCAN, self-consistent (for HSE06's gap), in VASP at 500 eV, 56 atoms of S4 (P1), 8 k-points, 232 bands: 321 s on 16 CPU cores (AMD EPYC)
r²SCAN, continued with the band edges' points (for HSE06's gap), in VASP at 500 eV, 56 atoms of S4 (P1), 9 k-points, 232 bands: 280 s on 16 CPU cores (AMD EPYC)
HSE06, self-consistent from converged r²SCAN orbitals (for HSE06's gap), in VASP at 500 eV, 56 atoms of S4 (P1), 9 k-points, 216 bands: 8615 s on 16 CPU cores (AMD EPYC)
Rough PBE steps, only to start the orbitals (for the error bar of HSE06's gap), in VASP at 500 eV, 56 atoms of S4 (P1), 4 k-points, 231 bands: 98 s on 16 CPU cores (AMD EPYC)
r²SCAN, self-consistent (for the error bar of HSE06's gap), in VASP at 500 eV, 56 atoms of S4 (P1), 4 k-points, 231 bands: 172 s on 16 CPU cores (AMD EPYC)
r²SCAN, continued with the band edges' points (for the error bar of HSE06's gap), in VASP at 500 eV, 56 atoms of S4 (P1), 5 k-points, 232 bands: 193 s on 16 CPU cores (AMD EPYC)
HSE06, self-consistent from converged r²SCAN orbitals (for the error bar of HSE06's gap), in VASP at 500 eV, 56 atoms of S4 (P1), 5 k-points, 224 bands: 2087 s on 16 CPU cores (AMD EPYC)
Rough PBE steps, only to start the orbitals (for the spin–orbit change), in VASP at 500 eV, 56 atoms of S4 (P1), 4 k-points, 231 bands: 104 s on 16 CPU cores (AMD EPYC)
r²SCAN, self-consistent (for the spin–orbit change), in VASP at 500 eV, 56 atoms of S4 (P1), 4 k-points, 231 bands: 147 s on 16 CPU cores (AMD EPYC)
r²SCAN, continued with the band edges' points (for the spin–orbit change), in VASP at 500 eV, 56 atoms of S4 (P1), 5 k-points, 232 bands: 179 s on 16 CPU cores (AMD EPYC)
Rough PBE steps, only to start the orbitals of spinors (for the spin–orbit change), in VASP at 500 eV, 56 atoms of S4 (P1), 4 k-points, 462 bands: 442 s on 16 CPU cores (AMD EPYC)
r²SCAN with spin–orbit coupling, self-consistent (for the spin–orbit change), in VASP at 500 eV, 56 atoms of S4 (P1), 4 k-points, 462 bands: 691 s on 16 CPU cores (AMD EPYC)
r²SCAN with spin–orbit coupling, continued with the band edges' points (for the spin–orbit change), in VASP at 500 eV, 56 atoms of S4 (P1), 5 k-points, 464 bands: 781 s on 16 CPU cores (AMD EPYC)

Further known sources of error: the limited number of empty bands.
